# Searches of neighbouring compositions: Ba5Mg4Br18

DFT here is VASP in r²SCAN+rVV10. “The potential” is a learned interatomic potential.

Ba5MgBr12, as DFT relaxed it:
P1; a 9.521, b 10.991, c 12.918, α 109.8, β 97.0, γ 103.4
Ba 0.713 0.372 0.969
Ba 0.626 0.617 0.363
Ba 0.265 0.113 0.034
Ba 0.387 0.368 0.634
Ba 0.268 0.613 0.038
Ba 0.957 0.119 0.713
Ba 0.708 0.872 0.972
Ba 0.948 0.604 0.698
Ba 0.630 0.107 0.359
Ba 0.389 0.868 0.633
Mg 0.170 0.085 0.329
Mg 0.048 0.583 0.386
Br 0.937 0.649 0.959
Br 0.387 0.301 0.357
Br 0.620 0.808 0.191
Br 0.618 0.149 0.116
Br 0.990 0.096 0.173
Br 0.281 0.927 0.185
Br 0.454 0.424 0.111
Br 0.890 0.597 0.222
Br 0.616 0.652 0.634
Br 0.037 0.312 0.995
Br 0.333 0.817 0.871
Br 0.322 0.157 0.792
Br 0.673 0.058 0.823
Br 0.979 0.916 0.842
Br 0.134 0.427 0.771
Br 0.531 0.556 0.892
Br 0.292 0.662 0.328
Br 0.714 0.312 0.672
Br 0.017 0.800 0.538
Br 0.012 0.159 0.473
Br 0.344 0.051 0.484
Br 0.670 0.927 0.512
Br 0.817 0.424 0.419
Br 0.203 0.548 0.548
Ba has 8 or 9 Br at 3.16–3.85 Å; Mg has 5 Br at 2.52–2.65 Å.

The relaxation of Ba5MgBr12 on the coarser k-mesh, printed by the script:
step   energy/eV  volume/Å³  force/(eV/Å)  pressure/GPa  cycles
   1  -681.09043   1187.284        0.0728         0.586      10
   2  -681.11751   1211.184        0.0745         0.035      10
   3  -681.13078   1206.984        0.0068         0.013       9

VASP's OSZICAR for Ba5MgBr12, on the final 3×3×2 k-mesh:
       N       E                     dE             d eps       ncg     rms          rms(c)
DAV:   1    -0.681205353313E+03   -0.68121E+03   -0.85332E+00  4272   0.886E+00    0.208E+00
DAV:   2    -0.681225685266E+03   -0.20332E-01   -0.81573E-01  5800   0.351E+00    0.149E+00
DAV:   3    -0.681165920871E+03    0.59764E-01   -0.18057E-01  5152   0.992E-01    0.446E-01
DAV:   4    -0.681168464470E+03   -0.25436E-02   -0.50975E-02  5048   0.477E-01    0.241E-01
DAV:   5    -0.681167969265E+03    0.49521E-03   -0.42567E-03  5360   0.188E-01    0.113E-01
DAV:   6    -0.681167619536E+03    0.34973E-03   -0.71608E-04  4560   0.112E-01    0.389E-02
DAV:   7    -0.681167631768E+03   -0.12232E-04   -0.92727E-04  5048   0.646E-02    0.328E-02
DAV:   8    -0.681167608821E+03    0.22947E-04   -0.18574E-04  4712   0.379E-02    0.131E-02
DAV:   9    -0.681167611825E+03   -0.30038E-05   -0.68509E-05  4568   0.199E-02
   1 F= -.68116761E+03 E0= -.68116761E+03  d E =-.314632E-25

Ba7Mg2Br18, as DFT relaxed it:
R3; a 13.718, b 13.718, c 15.871, α 90.0, β 90.0, γ 120.0
Ba 3a 0.000 0.000 0.056
Ba 9b 0.993 0.316 0.581
Ba 9b 0.023 0.669 0.426
Mg 3a 0.000 0.000 0.673
Mg 3a 0.000 0.000 0.319
Br 9b 0.266 0.441 0.603
Br 9b 0.761 0.603 0.406
Br 9b 0.037 0.189 0.760
Br 9b 0.935 0.813 0.218
Br 9b 0.069 0.193 0.397
Br 9b 0.956 0.812 0.587
Ba has 8 or 9 Br at 3.17–3.76 Å; Mg has 6 Br at 2.64–2.76 Å.

The relaxation of Ba7Mg2Br18 on the coarser k-mesh, printed by the script:
step   energy/eV  volume/Å³  force/(eV/Å)  pressure/GPa  cycles
   1  -497.90054    847.992        0.0506         0.622       9
   2  -497.92178    865.064        0.0501         0.016      12
   3  -497.93101    862.125        0.0062         0.015      10

VASP's OSZICAR for Ba7Mg2Br18, on the final 3×3×3 k-mesh:
       N       E                     dE             d eps       ncg     rms          rms(c)
DAV:   1    -0.497962868349E+03   -0.49796E+03   -0.63909E+00  1856   0.874E+00    0.176E+00
DAV:   2    -0.497970852711E+03   -0.79844E-02   -0.48942E-01  2680   0.356E+00    0.124E+00
DAV:   3    -0.497933091578E+03    0.37761E-01   -0.23522E-01  2208   0.116E+00    0.325E-01
DAV:   4    -0.497933919191E+03   -0.82761E-03   -0.38128E-02  2152   0.575E-01    0.216E-01
DAV:   5    -0.497933805101E+03    0.11409E-03   -0.23613E-03  2512   0.172E-01    0.113E-01
DAV:   6    -0.497933716729E+03    0.88372E-04   -0.74313E-04  2152   0.698E-02    0.264E-02
DAV:   7    -0.497933731706E+03   -0.14977E-04   -0.21709E-04  2512   0.439E-02    0.161E-02
DAV:   8    -0.497933727206E+03    0.44997E-05   -0.47703E-05  1896   0.190E-02
   1 F= -.49793373E+03 E0= -.49793373E+03  d E =-.245741E-18

Ba7Mg3Br20, as DFT relaxed it:
P1; a 7.943, b 9.263, c 14.248, α 74.7, β 85.9, γ 83.6
Ba 0.126 0.864 0.638
Ba 0.651 0.129 0.368
Ba 0.147 0.378 0.143
Ba 0.283 0.308 0.769
Ba 0.286 0.824 0.248
Ba 0.641 0.649 0.866
Ba 0.763 0.552 0.531
Mg 0.208 0.346 0.450
Mg 0.773 0.181 0.045
Mg 0.177 0.840 0.952
Br 0.015 0.733 0.116
Br 0.398 0.452 0.290
Br 0.639 0.264 0.880
Br 0.492 0.290 0.550
Br 0.922 0.393 0.352
Br 0.755 0.899 0.566
Br 0.030 0.235 0.611
Br 0.253 0.063 0.416
Br 0.953 0.547 0.731
Br 0.765 0.442 0.073
Br 0.486 0.132 0.151
Br 0.091 0.140 0.972
Br 0.251 0.554 0.925
Br 0.947 0.072 0.214
Br 0.643 0.787 0.340
Br 0.153 0.635 0.468
Br 0.371 0.952 0.787
Br 0.465 0.806 0.039
Br 0.915 0.893 0.843
Br 0.453 0.615 0.675
Ba has 8 Br at 3.14–3.77 Å; Mg has 5 or 6 Br at 2.54–2.87 Å.

The relaxation of Ba7Mg3Br20 on the coarser k-mesh, printed by the script:
step   energy/eV  volume/Å³  force/(eV/Å)  pressure/GPa  cycles
   1  -532.76924    990.392        0.0831         0.515       9
   2  -532.77936   1010.319        0.0816         0.048      12
   3  -532.79551   1004.019        0.0089         0.006      10

VASP's OSZICAR for Ba7Mg3Br20, on the final 3×3×2 k-mesh:
       N       E                     dE             d eps       ncg     rms          rms(c)
DAV:   1    -0.532834551712E+03   -0.53283E+03   -0.65782E+00  3256   0.863E+00    0.175E+00
DAV:   2    -0.532844253969E+03   -0.97023E-02   -0.52680E-01  4744   0.336E+00    0.126E+00
DAV:   3    -0.532803717345E+03    0.40537E-01   -0.19019E-01  3984   0.103E+00    0.305E-01
DAV:   4    -0.532806129431E+03   -0.24121E-02   -0.35195E-02  3944   0.497E-01    0.210E-01
DAV:   5    -0.532806006246E+03    0.12319E-03   -0.20390E-03  4608   0.164E-01    0.113E-01
DAV:   6    -0.532805938206E+03    0.68039E-04   -0.49212E-04  3776   0.646E-02    0.351E-02
DAV:   7    -0.532805942151E+03   -0.39452E-05   -0.34497E-04  4680   0.477E-02    0.213E-02
DAV:   8    -0.532805937311E+03    0.48405E-05   -0.69024E-05  3704   0.224E-02
   1 F= -.53280594E+03 E0= -.53280594E+03  d E =-.161129E-17

Ba3Mg4Br14, as DFT relaxed it:
P1; a 6.836, b 8.279, c 23.495, α 83.1, β 89.6, γ 89.7
Ba 0.960 0.471 0.900
Ba 0.029 0.734 0.674
Ba 0.544 0.959 0.893
Ba 0.442 0.244 0.685
Ba 0.471 0.502 0.395
Ba 0.044 0.957 0.388
Mg 0.520 0.049 0.503
Mg 0.988 0.185 0.568
Mg 0.494 0.603 0.788
Mg 0.009 0.013 0.007
Mg 0.491 0.331 0.211
Mg 0.493 0.131 0.074
Mg 0.026 0.538 0.278
Mg 0.978 0.237 0.145
Br 0.846 0.748 0.980
Br 0.655 0.325 0.536
Br 0.662 0.303 0.808
Br 0.100 0.097 0.898
Br 0.886 0.108 0.676
Br 0.324 0.901 0.767
Br 0.849 0.902 0.536
Br 0.147 0.452 0.595
Br 0.412 0.584 0.899
Br 0.675 0.216 0.977
Br 0.168 0.443 0.769
Br 0.818 0.763 0.805
Br 0.324 0.989 0.600
Br 0.577 0.618 0.676
Br 0.368 0.779 0.473
Br 0.157 0.300 0.038
Br 0.249 0.286 0.308
Br 0.639 0.130 0.398
Br 0.313 0.079 0.174
Br 0.667 0.574 0.255
Br 0.344 0.879 0.033
Br 0.655 0.401 0.110
Br 0.930 0.570 0.393
Br 0.187 0.225 0.469
Br 0.798 0.146 0.245
Br 0.252 0.774 0.293
Br 0.828 0.972 0.108
Br 0.158 0.508 0.173
Ba has 7 to 9 Br at 3.13–3.86 Å; Mg has 5 or 6 Br at 2.52–2.87 Å.

The relaxation of Ba3Mg4Br14 on the coarser k-mesh, printed by the script:
step   energy/eV  volume/Å³  force/(eV/Å)  pressure/GPa  cycles
   1  -647.42292   1305.271        0.1013         0.496       9
   2  -647.43003   1331.526        0.0935         0.087      10
   3  -647.45305   1320.131        0.0076         0.029      10

VASP's OSZICAR for Ba3Mg4Br14, on the final 4×3×1 k-mesh:
       N       E                     dE             d eps       ncg     rms          rms(c)
DAV:   1    -0.647512451858E+03   -0.64751E+03   -0.78536E+00  2888   0.840E+00    0.177E+00
DAV:   2    -0.647521029222E+03   -0.85774E-02   -0.68240E-01  4144   0.315E+00    0.126E+00
DAV:   3    -0.647473267009E+03    0.47762E-01   -0.18903E-01  3256   0.103E+00    0.309E-01
DAV:   4    -0.647477336938E+03   -0.40699E-02   -0.51427E-02  3632   0.524E-01    0.220E-01
DAV:   5    -0.647477426578E+03   -0.89639E-04   -0.35489E-03  3992   0.190E-01    0.133E-01
DAV:   6    -0.647476892644E+03    0.53393E-03   -0.17891E-03  3296   0.947E-02    0.254E-02
DAV:   7    -0.647476922341E+03   -0.29698E-04   -0.33201E-04  3896   0.552E-02    0.176E-02
DAV:   8    -0.647476930785E+03   -0.84437E-05   -0.10724E-04  3272   0.275E-02
   1 F= -.64747693E+03 E0= -.64747693E+03  d E =-.568141E-29

MgBr2, as DFT relaxed it:
P-3m1; a 3.825, b 3.825, c 6.273, α 90.0, β 90.0, γ 120.0
Mg 1a 0.000 0.000 0.000
Br 2d 0.333 0.667 0.239
Mg has 6 Br at 2.67 Å.

The relaxation of MgBr2 on the coarser k-mesh, printed by the script:
step  energy/eV  volume/Å³  force/(eV/Å)  pressure/GPa  cycles
   1  -35.29118     83.759        0.0008        -0.662       9
   2  -35.29744      82.09        0.0075        -0.438       7
   3  -35.29924     77.807        0.0164         0.276       9
   4  -35.30176     79.782        0.0007        -0.032       9
   5  -35.30188     79.479        0.0012         0.013       7

VASP's OSZICAR for MgBr2, on the final 7×7×4 k-mesh:
       N       E                     dE             d eps       ncg     rms          rms(c)
DAV:   1    -0.353129995439E+02   -0.35313E+02   -0.69893E-01  1824   0.260E+00    0.374E-01
DAV:   2    -0.353052838221E+02    0.77157E-02   -0.25569E-02  2496   0.482E-01    0.185E-01
DAV:   3    -0.353037919182E+02    0.14919E-02   -0.96862E-03  2192   0.238E-01    0.730E-02
DAV:   4    -0.353038008765E+02   -0.89583E-05   -0.43559E-04  2336   0.749E-02    0.227E-02
DAV:   5    -0.353037928579E+02    0.80186E-05   -0.75857E-05  2400   0.282E-02    0.502E-03
DAV:   6    -0.353037932843E+02   -0.42644E-06   -0.30646E-06  2224   0.547E-03
   1 F= -.35303793E+02 E0= -.35303793E+02  d E =-.729099E-13

MgBr6, as DFT relaxed it:
P-1; a 3.887, b 7.381, c 7.807, α 108.3, β 95.2, γ 97.9
Mg 1a 0.000 0.000 0.000
Br 2i 0.840 0.720 0.150
Br 2i 0.579 0.216 0.202
Br 2i 0.139 0.757 0.443
Mg has 6 Br at 2.62–2.71 Å; Br–Br contacts of 2.39 Å.

The relaxation of MgBr6 on the coarser k-mesh, printed by the script:
step  energy/eV  volume/Å³  force/(eV/Å)  pressure/GPa  cycles
   1  -87.13955    225.509        0.0905        -0.519       7
   2  -87.15704    221.016        0.0926        -0.354      10
   3  -87.17756    212.687        0.0555        -0.106      10
   4  -87.18173    208.981        0.0175         0.103      10
   5  -87.18321    208.195        0.0259         0.063       9
   6  -87.18405    208.037        0.0373        -0.061       9
   7  -87.18429     208.46        0.0093         0.018       9

VASP's OSZICAR for MgBr6, on the final 6×4×3 k-mesh:
       N       E                     dE             d eps       ncg     rms          rms(c)
DAV:   1    -0.871867051950E+02   -0.87187E+02   -0.84988E-01  2776   0.571E+00    0.397E-01
DAV:   2    -0.871853636479E+02    0.13415E-02   -0.26375E-02  3432   0.725E-01    0.241E-01
DAV:   3    -0.871841543177E+02    0.12093E-02   -0.61441E-03  3184   0.349E-01    0.779E-02
DAV:   4    -0.871841389750E+02    0.15343E-04   -0.44676E-04  3360   0.113E-01    0.434E-02
DAV:   5    -0.871841403403E+02   -0.13653E-05   -0.16963E-04  3324   0.708E-02    0.111E-02
DAV:   6    -0.871841412990E+02   -0.95867E-06   -0.20947E-05  3244   0.226E-02
   1 F= -.87184141E+02 E0= -.87184141E+02  d E =-.157085E-18

Mg, as DFT relaxed it:
P63/mmc; a 3.157, b 3.157, c 5.185, α 90.0, β 90.0, γ 120.0
Mg 2c 0.333 0.667 0.250
Mg has 12 neighbours at 3.16–3.17 Å.

The relaxation of Mg on the coarser k-mesh, printed by the script:
step  energy/eV  volume/Å³  force/(eV/Å)  pressure/GPa  cycles
   1   -8.07623     45.533             0        -0.713       6
   2   -8.07769     44.628             0         0.083       7
   3    -8.0735       44.6             0         0.174       7
   4   -8.07992     44.745             0        -0.017       5

VASP's OSZICAR for Mg, on the final 12×12×7 k-mesh:
       N       E                     dE             d eps       ncg     rms          rms(c)
DAV:   1    -0.805869934593E+01   -0.80587E+01   -0.30608E-01  2512   0.135E+00    0.142E-01
DAV:   2    -0.805888281820E+01   -0.18347E-03   -0.26116E-03  3984   0.187E-01    0.895E-02
DAV:   3    -0.805872564069E+01    0.15718E-03   -0.10487E-04  2864   0.361E-02    0.578E-03
DAV:   4    -0.805872790381E+01   -0.22631E-05   -0.11086E-06  4272   0.436E-03    0.326E-03
DAV:   5    -0.805873359192E+01   -0.56881E-05   -0.17015E-07  2752   0.104E-03    0.135E-04
DAV:   6    -0.805873367584E+01   -0.83927E-07   -0.14926E-09  2064   0.152E-04
   1 F= -.80587337E+01 E0= -.80569904E+01  d E =-.348665E-02

Ba, as DFT relaxed it:
Im-3m; a 5.033, b 5.033, c 5.033, α 90.0, β 90.0, γ 90.0
Ba 2a 0.000 0.000 0.000
Ba has 14 neighbours at 4.36–5.03 Å.

The relaxation of Ba on the coarser k-mesh, printed by the script:
step  energy/eV  volume/Å³  force/(eV/Å)  pressure/GPa  cycles
   1  -27.34898       62.5             0         0.163       8
   2   -27.3496     63.758             0        -0.013       9

VASP's OSZICAR for Ba, on the final 9×9×9 k-mesh:
       N       E                     dE             d eps       ncg     rms          rms(c)
DAV:   1    -0.273521812154E+02   -0.27352E+02   -0.33021E-01  2352   0.181E+00    0.549E-01
DAV:   2    -0.273538133133E+02   -0.16321E-02   -0.52923E-03  3120   0.294E-01    0.316E-01
DAV:   3    -0.273544645633E+02   -0.65125E-03   -0.86396E-04  3088   0.101E-01    0.391E-02
DAV:   4    -0.273545128130E+02   -0.48250E-04   -0.32369E-05  3024   0.190E-02    0.232E-02
DAV:   5    -0.273545118951E+02    0.91793E-06   -0.25850E-05  3008   0.158E-02    0.958E-03
DAV:   6    -0.273545124470E+02   -0.55196E-06   -0.94235E-07  3296   0.289E-03    0.649E-03
DAV:   7    -0.273545136628E+02   -0.12158E-05   -0.29928E-07  3200   0.155E-03    0.670E-04
DAV:   8    -0.273545139005E+02   -0.23767E-06   -0.14587E-08  1776   0.417E-04
   1 F= -.27354514E+02 E0= -.27351497E+02  d E =-.603327E-02

BaBr3, as DFT relaxed it:
P21/m; a 5.760, b 5.378, c 8.575, α 90.0, β 99.3, γ 90.0
Ba 2e 0.299 0.250 0.712
Br 2e 0.403 0.250 0.128
Br 2e 0.091 0.750 0.872
Br 2e 0.758 0.250 0.542
Ba has 9 Br at 3.21–3.53 Å.

The relaxation of BaBr3 on the coarser k-mesh, printed by the script:
step   energy/eV  volume/Å³  force/(eV/Å)  pressure/GPa  cycles
   1  -147.71708    281.199        0.0635        -0.409       9
   2  -147.74806    275.556        0.0708        -0.123       9
   3  -147.78199    271.223        0.0787         0.004       9
   4  -147.81525    267.172        0.0879         0.124       9
   5  -147.84554    263.341        0.0847         0.257       9
   6  -147.86663    260.032        0.0627         0.379       9
   7  -147.87369    259.845         0.045         0.232      16
   8    -147.876    260.574        0.0202         0.143      12
   9  -147.87706      261.3        0.0049         0.059      12
  10  -148.20126      261.3        0.0806        -0.183       8
  11  -148.19353    266.552        0.0852        -0.709      11
  12  -148.22356    261.804        0.0132         0.093       8
  13  -148.22471    262.093        0.0043         0.003      12

VASP's OSZICAR for BaBr3, on the final 6×6×4 k-mesh:
       N       E                     dE             d eps       ncg     rms          rms(c)
DAV:   1    -0.148233451633E+03   -0.14823E+03   -0.16384E+00  6096   0.825E+00    0.103E+00
DAV:   2    -0.148230763370E+03    0.26883E-02   -0.90222E-02  7408   0.209E+00    0.634E-01
DAV:   3    -0.148224823391E+03    0.59400E-02   -0.41976E-02  6984   0.899E-01    0.177E-01
DAV:   4    -0.148224599092E+03    0.22430E-03   -0.70663E-03  6400   0.441E-01    0.955E-02
DAV:   5    -0.148224685514E+03   -0.86423E-04   -0.71697E-04  7152   0.149E-01    0.339E-02
DAV:   6    -0.148224707525E+03   -0.22010E-04   -0.61859E-05  6512   0.403E-02    0.113E-02
DAV:   7    -0.148224709201E+03   -0.16760E-05   -0.11258E-05  5880   0.270E-02
   1 F= -.14822471E+03 E0= -.14822471E+03  d E =-.211668E-14

The lowest states of the two searches for Ba7Mg2Br18, in the potential:
group  atoms  Å³/atom  meV/atom
R3        27    31.41       0.0
R3        27    31.41       0.0
P1        27    33.61       2.0
P-1       54    33.23       2.7
P-1       54    33.23       2.7
P-1       27    33.41       3.3
P-1       27    33.41       3.3
P-1       54    32.79       4.4
P-1       54    32.78       4.4
P-1       54    31.44       5.4
P-1       54    31.44       5.4
P-1       54    31.15       7.2

The lowest of them:
R3; a 13.669, b 13.669, c 15.723, α 90.0, β 90.0, γ 120.0
Ba 3a 0.000 0.000 0.055
Ba 9b 0.993 0.316 0.581
Ba 9b 0.022 0.669 0.426
Mg 3a 0.000 0.000 0.673
Mg 3a 0.000 0.000 0.320
Br 9b 0.265 0.440 0.603
Br 9b 0.761 0.602 0.406
Br 9b 0.038 0.190 0.760
Br 9b 0.935 0.814 0.218
Br 9b 0.069 0.194 0.398
Br 9b 0.955 0.811 0.588
Ba has 8 or 9 Br at 3.16–3.72 Å; Mg has 6 Br at 2.64–2.76 Å.

The lowest states of the two searches for Ba7Mg3Br20, in the potential:
group  atoms  Å³/atom  meV/atom
P1        30    33.01       0.0
P1        30    32.98       1.3
P1        60    32.87       1.5
P1        60    32.86       1.7
P1        60    32.99       1.9
P1        60    33.03       2.1
P1        60    32.05      12.2
P1        60    32.11      15.4
P1        60    32.08      15.6
P1        60    31.72      16.4
P1        60    31.58      16.7
P1        60    32.09      17.2

The lowest of them:
P1; a 7.915, b 9.202, c 14.185, α 75.0, β 85.8, γ 83.5
Ba 0.126 0.864 0.637
Ba 0.651 0.129 0.368
Ba 0.147 0.378 0.142
Ba 0.283 0.308 0.769
Ba 0.287 0.823 0.249
Ba 0.640 0.648 0.866
Ba 0.764 0.553 0.531
Mg 0.208 0.346 0.450
Mg 0.772 0.182 0.045
Mg 0.175 0.840 0.952
Br 0.017 0.733 0.117
Br 0.397 0.450 0.290
Br 0.638 0.266 0.880
Br 0.492 0.291 0.549
Br 0.923 0.391 0.352
Br 0.755 0.899 0.565
Br 0.031 0.235 0.611
Br 0.256 0.062 0.417
Br 0.953 0.548 0.730
Br 0.765 0.443 0.073
Br 0.486 0.132 0.152
Br 0.089 0.141 0.971
Br 0.251 0.553 0.924
Br 0.949 0.072 0.214
Br 0.645 0.787 0.339
Br 0.152 0.635 0.468
Br 0.369 0.951 0.787
Br 0.463 0.807 0.038
Br 0.914 0.892 0.843
Br 0.452 0.615 0.675
Ba has 8 Br at 3.13–3.73 Å; Mg has 5 or 6 Br at 2.53–2.86 Å.

The lowest states of the two searches for Ba5MgBr12, in the potential:
group  atoms  Å³/atom  meV/atom
P1        36    32.98       0.0
P-1       36    32.09       0.3
P1        36    32.21       3.1
P1        18    31.96       3.3
P1        18    31.96       3.3
P1        36    32.96       4.6
P1        36    31.75       5.2
P-1       36    32.54       5.3
P-1       36    32.54       5.3
P-1       36    32.33       5.8
P1        36    33.04       6.1
P1        36    33.15       6.4

The lowest of them:
P1; a 9.472, b 10.922, c 12.847, α 109.7, β 97.0, γ 103.4
Ba 0.714 0.372 0.969
Ba 0.624 0.617 0.363
Ba 0.266 0.112 0.032
Ba 0.388 0.369 0.634
Ba 0.268 0.612 0.039
Ba 0.957 0.119 0.712
Ba 0.708 0.873 0.973
Ba 0.947 0.604 0.699
Ba 0.629 0.107 0.359
Ba 0.388 0.869 0.634
Mg 0.169 0.084 0.328
Mg 0.048 0.582 0.386
Br 0.938 0.649 0.960
Br 0.388 0.302 0.358
Br 0.620 0.807 0.191
Br 0.619 0.149 0.116
Br 0.992 0.096 0.171
Br 0.283 0.929 0.185
Br 0.454 0.424 0.111
Br 0.887 0.595 0.222
Br 0.615 0.652 0.634
Br 0.038 0.311 0.993
Br 0.334 0.817 0.871
Br 0.321 0.157 0.791
Br 0.673 0.057 0.823
Br 0.978 0.916 0.842
Br 0.135 0.427 0.771
Br 0.532 0.556 0.892
Br 0.291 0.663 0.328
Br 0.714 0.312 0.673
Br 0.016 0.800 0.538
Br 0.011 0.160 0.473
Br 0.343 0.051 0.484
Br 0.668 0.927 0.512
Br 0.816 0.425 0.420
Br 0.203 0.549 0.549
Ba has 8 or 9 Br at 3.14–3.85 Å; Mg has 5 Br at 2.51–2.65 Å.

The lowest states of the two searches for Ba4Mg5Br18, in the potential:
group  atoms  Å³/atom  meV/atom
P-1       27    29.64       0.0
P-1       27    29.64       0.0
Cm        27    30.83       3.9
P1        27    30.02       5.1
P1        27    30.02       5.1
P-1       27    30.32       6.4
P-1       27    30.33       6.4
P1        27    30.18       6.6
P1        27    30.18       6.6
P1        27    30.12       6.8
P-1       27    30.05       6.8
P-1       54    30.84       7.5

The lowest of them:
P-1; a 9.192, b 9.370, c 9.655, α 74.7, β 86.3, γ 88.0
Ba 2i 0.764 0.888 0.590
Ba 2i 0.941 0.263 0.920
Mg 2i 0.817 0.387 0.329
Mg 1d 0.500 0.000 0.000
Mg 2i 0.510 0.310 0.659
Br 2i 0.901 0.109 0.292
Br 2i 0.560 0.276 0.925
Br 2i 0.796 0.245 0.604
Br 2i 0.219 0.059 0.057
Br 2i 0.092 0.430 0.314
Br 2i 0.467 0.018 0.706
Br 2i 0.777 0.678 0.340
Br 2i 0.794 0.502 0.064
Br 2i 0.509 0.382 0.371
Ba has 9 Br at 3.14–3.59 Å; Mg has 6 Br at 2.52–2.84 Å.

The lowest states of the two searches for Ba3Mg4Br14, in the potential:
group  atoms  Å³/atom  meV/atom
P1        42    31.08       0.0
P1        42    30.06       0.7
P1        42    30.88       3.5
P1        42    30.40       5.2
P1        42    31.87       5.6
P1        42    31.37       7.2
P1        21    30.71       8.8
P1        21    30.52       9.7
P1        42    31.07      11.4
P1        42    30.96      13.3
P1        21    31.05      14.8
P1        42    30.69      16.3

The lowest of them:
P1; a 6.819, b 8.258, c 23.352, α 83.0, β 89.6, γ 89.6
Ba 0.962 0.471 0.900
Ba 0.027 0.734 0.674
Ba 0.543 0.960 0.892
Ba 0.443 0.243 0.686
Ba 0.472 0.502 0.396
Ba 0.043 0.959 0.388
Mg 0.519 0.048 0.503
Mg 0.987 0.187 0.568
Mg 0.494 0.603 0.788
Mg 0.009 0.011 0.007
Mg 0.492 0.330 0.212
Mg 0.493 0.131 0.074
Mg 0.027 0.540 0.278
Mg 0.979 0.237 0.145
Br 0.844 0.749 0.980
Br 0.653 0.324 0.537
Br 0.663 0.303 0.808
Br 0.100 0.097 0.898
Br 0.885 0.107 0.676
Br 0.322 0.900 0.767
Br 0.850 0.904 0.536
Br 0.148 0.451 0.595
Br 0.413 0.584 0.899
Br 0.676 0.215 0.976
Br 0.169 0.444 0.769
Br 0.817 0.762 0.805
Br 0.322 0.990 0.601
Br 0.576 0.617 0.676
Br 0.366 0.780 0.473
Br 0.156 0.299 0.037
Br 0.249 0.287 0.309
Br 0.639 0.131 0.398
Br 0.314 0.079 0.174
Br 0.667 0.572 0.256
Br 0.345 0.880 0.033
Br 0.656 0.400 0.110
Br 0.929 0.572 0.393
Br 0.187 0.225 0.469
Br 0.800 0.146 0.245
Br 0.254 0.773 0.293
Br 0.828 0.972 0.108
Br 0.159 0.506 0.173
Ba has 7 to 9 Br at 3.12–3.85 Å; Mg has 5 or 6 Br at 2.51–2.86 Å.

The lowest states of the two searches for BaBr2, in the potential:
group  atoms  Å³/atom  meV/atom
Pnma      12    33.10       0.0
Pnma      12    33.10       0.0
P-62m      9    32.88       2.1
P-62m      9    32.89       2.1
Pnma      24    32.92       6.1
Pnma      24    32.92       6.1
P21/m     18    32.99       7.7
P21/m     18    32.99       7.7
Fm-3m      3    36.96       7.9
Fm-3m      3    36.96       7.9
P-6       27    32.93       9.0
P-6       27    32.93       9.0

The lowest of them:
Pnma; a 8.189, b 4.916, c 9.864, α 90.0, β 90.0, γ 90.0
Ba 4c 0.752 0.750 0.619
Br 4c 0.643 0.250 0.430
Br 4c 0.528 0.250 0.830
Ba has 9 Br at 3.19–3.71 Å.

The lowest states of the two searches for MgBr2, in the potential:
group  atoms  Å³/atom  meV/atom
R-3m       3    26.23       0.0
R-3m       3    26.22       0.0
P63mc     12    26.21       0.0
R-3m       6    26.20       0.0
R-3m       6    26.20       0.0
R-3m       6    26.22       0.1
R-3m       6    26.22       0.1
P63mc     12    26.21       0.1
P63mc     12    26.21       0.1
P-3m1      3    26.23       0.1
P-3m1      3    26.23       0.1
C2/m       6    26.45       1.5

The lowest of them:
R-3m; a 3.812, b 3.812, c 18.759, α 90.0, β 90.0, γ 120.0
Mg 3a 0.000 0.000 0.000
Br 6c 0.000 0.000 0.746
Mg has 6 Br at 2.66 Å.
